# Optical properties: K3AgSe2O6, polymorph F3

The nominal charges in K3AgSe2O6 are K +1, Ag +1, Se +4 and O -2.

Optical properties of K3AgSe2O6 in polymorph F3
Structure: F3-1 (C2/c), 24 atoms, standing for 100% of the weight at 300 K
That share includes any other orderings that were assigned to it
Method: independent electrons in r²SCAN+rVV10, shifted by 1.23 eV to HSE06's gap
Left out: excitons, local fields (not in the ±; a field response has them), transitions that need a phonon, spin–orbit coupling in the spectrum, bands over 24 eV up


VASP, static dielectric tensor before the shift
     E(ev)        X           Y           Z          XY          YZ          ZX
    0.000000    3.390134    3.088306    3.211334   -0.000000    0.000000   -0.083981

VASP, HSE06's levels at the band edges (eV)
 k-point     5 :      -0.5000   -0.5000    0.0000
  band No.  band energies     occupation
     93       1.8402      2.00000
     94       1.9228      2.00000
     95       7.2186      0.00000
     96       7.2527      0.00000
 k-point     6 :       0.2000    0.2000    0.5000
  band No.  band energies     occupation
     93       1.5576      2.00000
     94       1.6153      2.00000
     95       6.9646      0.00000
     96       7.4608      0.00000

Direct transitions in r²SCAN+rVV10, with oscillator strengths f along x, y, z
lowest: 3.990 eV at (-0.333, 0.333, 0), (Ag d 53% and O p 42%) → (O p 35%, Se p 25% and O s 10%), f = 0.0000, 0.0677, 0.0000

First and highest prominent peaks of the mean ε₂ below 15 eV
7.72 eV: 2.75, O p → O p 19% and O p → Se p 15%
8.72 eV: 2.48, O p → O p 20% and O p → Se p 14%
11.30 eV: 3.30, O p → K d 17% and O p → O p 14%

Highest prominent peak of the loss function below 25 eV
15.0 eV: 0.70

Colour of daylight after 10 µm (CIELAB)
after the shift: L* 100, a* 0, b* 0
with no shift: L* 100, a* 0, b* 0

Values (± is the change between k-meshes, and at least the last digit)
Gap in r²SCAN+rVV10 (eV): 3.82
Gap in HSE06 (eV): 5.04 ± 0.01
Least direct gap after the shift (eV): 5.22 ± 0.01
Gap in HSE06 with r²SCAN's spin–orbit change (eV): 5.02 ± 0.01
Mean electronic permittivity after the shift: 2.96 ± 0.01
Most that the missing bands could add to it, by the sum rule: 0.48
Mean permittivity with no shift: 3.23
Mean index at 589 nm: 1.750 ± 0.002
Birefringence at 589 nm without local fields: 0.087 ± 0.002
Abbe number: 34 ± 1
Energy at which absorption first reaches 1 per µm (eV): 5.25 ± 0.01
Absorption 0.5 eV above the least direct gap (1/µm): 20.1 ± 4.2
Exciton's radius in the hydrogen model (Å): 1.3 (under the model's least radius, 8; binding: no value)



Wall time and hardware
Rough PBE steps, only to start the orbitals (for the spectrum), in VASP at 600 eV, 24 atoms of F3-1 (C2/c), 18 k-points, 120 bands: 45 s on 60 CPU cores (Intel(R) Xeon(R) Processor)
r²SCAN+rVV10, self-consistent (for the spectrum), in VASP at 600 eV, 24 atoms of F3-1 (C2/c), 18 k-points, 120 bands: 90 s on 60 CPU cores (Intel(R) Xeon(R) Processor)
r²SCAN+rVV10, dielectric function at the held density (for the spectrum), in VASP at 600 eV, 24 atoms of F3-1 (C2/c), 7 k-points, 230 bands: 51 s on 60 CPU cores (Intel(R) Xeon(R) Processor)
r²SCAN+rVV10, dielectric function at the held density (for the spectrum), in VASP at 600 eV, 24 atoms of F3-1 (C2/c), 26 k-points, 225 bands: 122 s on 60 CPU cores (Intel(R) Xeon(R) Processor)
r²SCAN+rVV10, dipoles at single k-points at the held density (for the spectrum), in VASP at 600 eV, 24 atoms of F3-1 (C2/c), 4 k-points, 180 bands: 59 s on 60 CPU cores (Intel(R) Xeon(R) Processor)
Rough PBE steps, only to start the orbitals (for HSE06's gap), in VASP at 500 eV, 24 atoms of F3-1 (C2/c), 4 k-points, 120 bands: 9 s on 60 CPU cores (Intel(R) Xeon(R) Processor)
r²SCAN, self-consistent (for HSE06's gap), in VASP at 500 eV, 24 atoms of F3-1 (C2/c), 4 k-points, 120 bands: 20 s on 60 CPU cores (Intel(R) Xeon(R) Processor)
r²SCAN, continued with the band edges' points (for HSE06's gap), in VASP at 500 eV, 24 atoms of F3-1 (C2/c), 6 k-points, 120 bands: 30 s on 60 CPU cores (Intel(R) Xeon(R) Processor)
HSE06, self-consistent from converged r²SCAN orbitals (for HSE06's gap), in VASP at 500 eV, 24 atoms of F3-1 (C2/c), 6 k-points, 120 bands: 229 s on 60 CPU cores (Intel(R) Xeon(R) Processor)
Rough PBE steps, only to start the orbitals (for the error bar of HSE06's gap), in VASP at 500 eV, 24 atoms of F3-1 (C2/c), 3 k-points, 120 bands: 11 s on 60 CPU cores (Intel(R) Xeon(R) Processor)
r²SCAN, self-consistent (for the error bar of HSE06's gap), in VASP at 500 eV, 24 atoms of F3-1 (C2/c), 3 k-points, 120 bands: 26 s on 60 CPU cores (Intel(R) Xeon(R) Processor)
r²SCAN, continued with the band edges' points (for the error bar of HSE06's gap), in VASP at 500 eV, 24 atoms of F3-1 (C2/c), 4 k-points, 120 bands: 39 s on 60 CPU cores (Intel(R) Xeon(R) Processor)
HSE06, self-consistent from converged r²SCAN orbitals (for the error bar of HSE06's gap), in VASP at 500 eV, 24 atoms of F3-1 (C2/c), 4 k-points, 120 bands: 118 s on 60 CPU cores (Intel(R) Xeon(R) Processor)
Rough PBE steps, only to start the orbitals (for the spin–orbit change), in VASP at 500 eV, 24 atoms of F3-1 (C2/c), 4 k-points, 120 bands: 12 s on 60 CPU cores (Intel(R) Xeon(R) Processor)
r²SCAN, self-consistent (for the spin–orbit change), in VASP at 500 eV, 24 atoms of F3-1 (C2/c), 4 k-points, 120 bands: 24 s on 60 CPU cores (Intel(R) Xeon(R) Processor)
r²SCAN, continued with the band edges' points (for the spin–orbit change), in VASP at 500 eV, 24 atoms of F3-1 (C2/c), 6 k-points, 120 bands: 33 s on 60 CPU cores (Intel(R) Xeon(R) Processor)
Rough PBE steps, only to start the orbitals of spinors (for the spin–orbit change), in VASP at 500 eV, 24 atoms of F3-1 (C2/c), 4 k-points, 240 bands: 46 s on 60 CPU cores (Intel(R) Xeon(R) Processor)
r²SCAN with spin–orbit coupling, self-consistent (for the spin–orbit change), in VASP at 500 eV, 24 atoms of F3-1 (C2/c), 4 k-points, 240 bands: 77 s on 60 CPU cores (Intel(R) Xeon(R) Processor)
r²SCAN with spin–orbit coupling, continued with the band edges' points (for the spin–orbit change), in VASP at 500 eV, 24 atoms of F3-1 (C2/c), 6 k-points, 235 bands: 121 s on 60 CPU cores (Intel(R) Xeon(R) Processor)

Further known sources of error: the limited number of empty bands.
